# A shear to the peak of the stress for S1: Mg3TeI10

Its self-consistent runs. A gap that is reported also takes in k-points off these meshes
| Program | Functional | Cutoff (eV) | Cell | Å³/atom | k-points | Energy (eV) | Band edges on its mesh (eV) | Pressure (GPa) | Largest force (eV/Å) |
| --- | --- | --- | --- | --- | --- | --- | --- | --- | --- |
| Our DFT code | r2scan+rvv10 | 500 | Mg6Te2I20 | 37.152 | 13 | −176083.32607 | 4.5829 6.7063 | −0.066 | 0.0015 |
| Our DFT code | r2scan+rvv10 | 500 | Mg6Te2I20 | 37.524 | 13 | −176083.30947 | 4.4574 6.5919 | −0.251 | 0.0002 |
| Our DFT code | r2scan+rvv10 | 500 | Mg6Te2I20 | 37.524 | 13 | −176083.30881 | 4.4521 6.5943 | −0.241 | 0.0017 |
| Our DFT code | r2scan+rvv10 | 500 | Mg6Te2I20 | 37.524 | 13 | −176083.31570 | 4.4637 6.5851 | −0.167 | 0.0018 |
| Our DFT code | r2scan+rvv10 | 500 | Mg6Te2I20 | 37.152 | 13 | −176083.32141 | 4.5862 6.7064 | −0.064 | 0.0017 |
| Our DFT code | r2scan+rvv10 | 500 | Mg6Te2I20 | 37.152 | 13 | −176083.32371 | 4.5829 6.7054 | −0.063 | 0.0021 |
| Our DFT code | r2scan+rvv10 | 500 | Mg6Te2I20 | 36.976 | 13 | −176083.32712 | 4.6440 6.7619 | 0.007 | 0.0011 |
| Our DFT code | r2scan+rvv10 | 500 | Mg6Te2I20 | 36.994 | 13 | −176083.32712 | 4.6378 6.7561 | 0.001 | 0.0006 |
| Our DFT code | r2scan+rvv10 | 500 | Mg6Te2I20 | 36.521 | 13 | −176083.26387 | 4.7968 6.9153 | 0.268 | 0.0016 |
| Our DFT code | r2scan+rvv10 | 500 | Mg6Te2I20 | 37.360 | 13 | −176083.27817 | 4.5127 6.6417 | −0.067 | 0.0019 |
| Our DFT code | r2scan+rvv10 | 500 | Mg6Te2I20 | 37.181 | 13 | −176083.28020 | 4.5712 6.6988 | −0.005 | 0.0013 |
| Our DFT code | r2scan+rvv10 | 500 | Mg6Te2I20 | 37.149 | 13 | −176083.28043 | 4.5815 6.7093 | 0.006 | 0.0024 |
| Our DFT code | r2scan+rvv10 | 500 | Mg6Te2I20 | 37.157 | 13 | −176083.28048 | 4.5787 6.7067 | 0.003 | 0.0024 |
| Our DFT code | r2scan+rvv10 | 500 | Mg6Te2I20 | 37.375 | 13 | −176083.13710 | 4.5404 6.6332 | 0.098 | 0.0017 |
| Our DFT code | r2scan+rvv10 | 500 | Mg6Te2I20 | 37.661 | 13 | −176083.14311 | 4.4465 6.5509 | 0.024 | 0.0004 |
| Our DFT code | r2scan+rvv10 | 500 | Mg6Te2I20 | 37.718 | 13 | −176083.14330 | 4.4269 6.5351 | 0.002 | 0.0020 |
| Our DFT code | r2scan+rvv10 | 500 | Mg6Te2I20 | 38.277 | 13 | −176082.96881 | 4.2814 6.3777 | 0.058 | 0.0018 |
| Our DFT code | r2scan+rvv10 | 500 | Mg6Te2I20 | 38.511 | 13 | −176082.97155 | 4.2068 6.3137 | −0.003 | 0.0005 |
| Our DFT code | r2scan+rvv10 | 500 | Mg6Te2I20 | 38.558 | 13 | −176082.97447 | 4.1922 6.2960 | −0.014 | 0.0009 |
| Our DFT code | r2scan+rvv10 | 500 | Mg6Te2I20 | 38.648 | 13 | −176082.98760 | 4.1640 6.2621 | −0.042 | 0.0007 |
| Our DFT code | r2scan+rvv10 | 500 | Mg6Te2I20 | 38.733 | 13 | −176083.00639 | 4.1367 6.2296 | −0.080 | 0.0012 |
| Our DFT code | r2scan+rvv10 | 500 | Mg6Te2I20 | 38.816 | 13 | −176083.02644 | 4.1096 6.1989 | −0.119 | 0.0005 |
| Our DFT code | r2scan+rvv10 | 500 | Mg6Te2I20 | 38.875 | 13 | −176083.04668 | 4.0888 6.1754 | −0.156 | 0.0026 |
| Our DFT code | r2scan+rvv10 | 500 | Mg6Te2I20 | 38.907 | 13 | −176083.06657 | 4.0763 6.1617 | −0.186 | 0.0024 |
| Our DFT code | r2scan+rvv10 | 500 | Mg6Te2I20 | 38.913 | 13 | −176083.08673 | 4.0711 6.1565 | −0.211 | 0.0015 |
| Our DFT code | r2scan+rvv10 | 500 | Mg6Te2I20 | 38.877 | 13 | −176083.10772 | 4.0817 6.1651 | −0.228 | 0.0020 |
| Our DFT code | r2scan+rvv10 | 500 | Mg6Te2I20 | 38.798 | 13 | −176083.13049 | 4.1057 6.1889 | −0.237 | 0.0014 |
| Our DFT code | r2scan+rvv10 | 500 | Mg6Te2I20 | 38.657 | 13 | −176083.15668 | 4.1460 6.2339 | −0.234 | 0.0016 |
| Our DFT code | r2scan+rvv10 | 500 | Mg6Te2I20 | 38.413 | 13 | −176083.18912 | 4.2140 6.3106 | −0.213 | 0.0006 |
| Our DFT code | r2scan+rvv10 | 500 | Mg6Te2I20 | 37.437 | 13 | −176083.22027 | 4.5012 6.6215 | −0.010 | 0.0008 |
| Our DFT code | r2scan+rvv10 | 500 | Mg6Te2I20 | 37.409 | 13 | −176083.22039 | 4.5105 6.6300 | −0.004 | 0.0011 |
| Our DFT code | r2scan+rvv10 | 500 | Mg6Te2I20 | 38.114 | 13 | −176083.05756 | 4.3163 6.4208 | −0.005 | 0.0020 |
| Our DFT code | r2scan+rvv10 | 500 | Mg6Te2I20 | 38.084 | 13 | −176083.05803 | 4.3264 6.4296 | 0.004 | 0.0010 |
| Our DFT code | r2scan+rvv10 | 500 | Mg6Te2I20 | 37.957 | 13 | −176083.06385 | 4.3677 6.4677 | 0.041 | 0.0021 |
| Our DFT code | r2scan+rvv10 | 500 | Mg6Te2I20 | 37.816 | 13 | −176083.07850 | 4.4125 6.5105 | 0.073 | 0.0019 |
| Our DFT code | r2scan+rvv10 | 500 | Mg6Te2I20 | 37.675 | 13 | −176083.10041 | 4.4557 6.5508 | 0.097 | 0.0004 |
| Our DFT code | r2scan+rvv10 | 500 | Mg6Te2I20 | 37.535 | 13 | −176083.12744 | 4.4974 6.5916 | 0.114 | 0.0015 |
| Our DFT code | r2scan+rvv10 | 500 | Mg6Te2I20 | 37.393 | 13 | −176083.15677 | 4.5393 6.6334 | 0.126 | 0.0013 |
| Our DFT code | r2scan+rvv10 | 500 | Mg6Te2I20 | 37.254 | 13 | −176083.18561 | 4.5820 6.6758 | 0.137 | 0.0015 |
| Our DFT code | r2scan+rvv10 | 500 | Mg6Te2I20 | 37.121 | 13 | −176083.21564 | 4.6248 6.7201 | 0.138 | 0.0017 |
| Our DFT code | r2scan+rvv10 | 500 | Mg6Te2I20 | 37.030 | 13 | −176083.24294 | 4.6510 6.7555 | 0.125 | 0.0009 |
| Our DFT code | r2scan+rvv10 | 500 | Mg6Te2I20 | 37.032 | 13 | −176083.26295 | 4.6413 6.7585 | 0.078 | 0.0020 |
| Our DFT code | r2scan+rvv10 | 500 | Mg6Te2I20 | 37.130 | 13 | −176083.26791 | 4.5956 6.7319 | 0.003 | 0.0010 |
| Our DFT code | r2scan+rvv10 | 500 | Mg6Te2I20 | 37.154 | 13 | −176083.26758 | 4.5878 6.7245 | −0.005 | 0.0017 |
| Our DFT code | r2scan+rvv10 | 500 | Mg6Te2I20 | 37.564 | 13 | −176083.18345 | 4.4686 6.5823 | −0.004 | 0.0008 |
| Our DFT code | r2scan+rvv10 | 500 | Mg6Te2I20 | 37.548 | 13 | −176083.18347 | 4.4738 6.5866 | 0.000 | 0.0008 |
| Our DFT code | r2scan+rvv10 | 500 | Mg6Te2I20 | 37.872 | 13 | −176083.10095 | 4.3859 6.4895 | 0.008 | 0.0013 |
| Our DFT code | r2scan+rvv10 | 500 | Mg6Te2I20 | 37.899 | 13 | −176083.10107 | 4.3772 6.4814 | −0.000 | 0.0012 |
| Our DFT code | r2scan+rvv10 | 500 | Mg6Te2I20 | 37.939 | 13 | −176083.10173 | 4.3646 6.4708 | −0.011 | 0.0021 |
| Our DFT code | r2scan+rvv10 | 500 | Mg6Te2I20 | 38.051 | 13 | −176083.10616 | 4.3291 6.4395 | −0.040 | 0.0016 |
| Our DFT code | r2scan+rvv10 | 500 | Mg6Te2I20 | 38.161 | 13 | −176083.11286 | 4.2941 6.4011 | −0.072 | 0.0021 |
| Our DFT code | r2scan+rvv10 | 500 | Mg6Te2I20 | 38.271 | 13 | −176083.11979 | 4.2600 6.3649 | −0.107 | 0.0013 |
| Our DFT code | r2scan+rvv10 | 500 | Mg6Te2I20 | 38.357 | 13 | −176083.12722 | 4.2329 6.3367 | −0.138 | 0.0005 |
| Our DFT code | r2scan+rvv10 | 500 | Mg6Te2I20 | 38.411 | 13 | −176083.13558 | 4.2152 6.3193 | −0.164 | 0.0005 |
| Our DFT code | r2scan+rvv10 | 500 | Mg6Te2I20 | 38.427 | 13 | −176083.14567 | 4.2103 6.3149 | −0.183 | 0.0017 |
| Our DFT code | r2scan+rvv10 | 500 | Mg6Te2I20 | 38.405 | 13 | −176083.15788 | 4.2191 6.3229 | −0.195 | 0.0016 |
| Our DFT code | r2scan+rvv10 | 500 | Mg6Te2I20 | 38.332 | 13 | −176083.17267 | 4.2419 6.3475 | −0.196 | 0.0018 |
| Our DFT code | r2scan+rvv10 | 500 | Mg6Te2I20 | 38.197 | 13 | −176083.19051 | 4.2823 6.3885 | −0.182 | 0.0007 |
| Our DFT code | r2scan+rvv10 | 500 | Mg6Te2I20 | 37.961 | 13 | −176083.21169 | 4.3513 6.4612 | −0.148 | 0.0005 |
